# Thermal expansion and heat capacity: Fr5Hg, polymorph S3

Fr5Hg is treated as an alloy, with no charges.

Thermal expansion and heat capacity of polymorph S3, from harmonic phonons in PET-MAD
| T (K) | Heat capacity at a fixed cell (J/(K mol of atoms)) | Vibrational entropy (J/(K mol of atoms)) |
| --- | --- | --- |
| 50 | 21.98 | 25.98 |
| 100 | 24.05 | 42.07 |
| 150 | 24.47 | 51.91 |
| 200 | 24.62 | 58.98 |
| 250 | 24.69 | 64.48 |
| 300 | 24.73 | 68.99 |
| 350 | 24.76 | 72.80 |
| 400 | 24.77 | 76.11 |
| 450 | 24.78 | 79.03 |
| 500 | 24.79 | 81.64 |
| 600 | 24.80 | 86.16 |
| 700 | 24.80 | 89.98 |
| 800 | 24.81 | 93.29 |
| 900 | 24.81 | 96.21 |
| 1000 | 24.81 | 98.83 |

Limits and warnings
Polymorph S3's thermal expansion couldn't be calculated. To first order, warming to 300 K would strain it by 0.0% in the mean and 4.1% along one direction, and that theory is used only up to 1.7% and 3%. On the 22×6×2 mesh that gives the expansion, which can miss softer modes between its points, its lowest interpolated branch reaches 0.34i THz, and so soft a branch can make the strains from warming far too large.
For these phonons DFT's structure of S3 was relaxed afresh in PET-MAD, which changed it by 10.0% in volume and up to 0.82 Å in an atom's place. The phonons are those of the result, which can differ from the search's structure too.
With the force constants interpolated between the supercell's own wave vectors, S3 has imaginary modes down to 0.34i THz, which are left out of any sum that meets them. At q = (1/2, 1/2, 0) in the conventional cell's reciprocal axes, interpolation gives 0.34i THz, and a supercell that holds that wave vector gives 0.34 THz. So that mode is an artefact of the interpolation. False softness tends to overstate the atoms' thermal motion, and makes other values that hang on the lowest modes less sure.
In S3 47% of the rms force at 100 K isn't harmonic, so its values at that temperature and above are rough.
Values above room temperature assume that the phase survives. The electrons' heat capacity is left out.

Potential
The potential here is PET-MAD (pet-mad-s v1.6.0), an open one that learned r²SCAN and covers these elements. It has no spin–orbit coupling, and no bar covers that. Fr is given a mass of 223.02, and the heat and damage of radioactive decay are left out.

Wall time and hardware
The relaxation and the phonons at rest, under strain and at each volume, with their tests, in PET-MAD, for S3 (48 atoms in the cell): 822 s on 60 CPU cores, of which the potential used 32.
